# A search for the whole electrode reaction for F1-1: K3RbV8Ag3AuO24

Its self-consistent runs, the preliminary ones and those for corrections included. Energies and band edges depend on the cutoff and k-points, and different programs and functionals share no zero
| Program | Functional | Cutoff (eV) | Cell | Å³/atom | k-points | Energy (eV) | Pressure (GPa) | Largest force (eV/Å) |
| --- | --- | --- | --- | --- | --- | --- | --- | --- |
| VASP | r2scan+rvv10 (spin) | 500 | Ag2Au2O4 | 14.526 | 18 | −161.27386 |  | 0.0657 |
| VASP | r2scan+rvv10 | 600 | Ag2Au2O4 | 14.085 | 11 | −161.33300 | 0.041 | 0.0013 |
| VASP | r2scan+rvv10 | 600 | Ag2Au2O4 | 14.103 | 18 | −161.32887 | −0.028 | 0.0041 |
| VASP | r2scan+rvv10 | 600 | Ag2Au2O4 | 14.103 | 66 | −161.33318 | −0.001 | 0.0076 |
| VASP | r2scan+rvv10 | 600 | Ag2Au2O4 | 14.103 | 63 | −161.33326 | 0.000 | 0.0076 |
| VASP | r2scan+rvv10 (spin) | 500 | V4Ag4O12 | 12.446 | 9 | −245.12020 |  | 0.6026 |
| VASP | r2scan+rvv10 | 600 | V4Ag4O12 | 12.219 | 6 | −245.32517 | 0.113 | 0.0367 |
| VASP | r2scan+rvv10 | 600 | V4Ag4O12 | 12.219 | 33 | −245.32149 | 0.077 | 0.0368 |
| VASP | r2scan+rvv10 (spin) | 500 | K3V5O14 | 14.844 | 8 | −240.78614 |  | 0.8259 |
| VASP | r2scan+rvv10 | 600 | K3V5O14 | 14.301 | 6 | −240.95703 | −0.049 | 0.0113 |
| VASP | r2scan+rvv10 | 600 | K3V5O14 | 14.301 | 16 | −240.95821 | −0.031 | 0.0108 |
| VASP | r2scan+rvv10 (spin) | 500 | Rb3V5O14 | 15.825 | 8 | −264.05617 |  | 0.8256 |
| VASP | r2scan+rvv10 | 600 | Rb3V5O14 | 15.197 | 4 | −264.22928 | −0.039 | 0.0121 |
| VASP | r2scan+rvv10 | 600 | Rb3V5O14 | 15.197 | 16 | −264.22992 | −0.022 | 0.0150 |
| VASP | r2scan+rvv10 (spin) | 500 | K2V4Ag2O12 | 14.978 | 9 | −230.82541 |  | 0.5383 |
| VASP | r2scan+rvv10 | 600 | K2V4Ag2O12 | 14.632 | 6 | −231.00874 | −0.023 | 0.0304 |
| VASP | r2scan+rvv10 | 600 | K2V4Ag2O12 | 14.632 | 24 | −231.00837 | −0.032 | 0.0303 |
| VASP | r2scan+rvv10 (spin) | 500 | Ag3Au1 | 17.578 | 10 | −105.77541 |  | 0.0000 |
| VASP | r2scan+rvv10 | 600 | Ag3Au1 | 17.042 | 10 | −105.95001 | −0.033 | 0.0000 |
| VASP | r2scan+rvv10 (spin) | 500 | Ag3Au1 | 17.042 | 28 | −105.88994 |  | 0.0000 |
| VASP | r2scan+rvv10 | 500 | Ag3Au1 | 17.042 | 28 | −105.88994 |  | 0.0000 |
| VASP | r2scan+rvv10 | 600 | Ag3Au1 | 17.042 | 70 | −105.95685 | −0.148 | 0.0000 |
| VASP | r2scan+rvv10 (spin) | 500 | Li1V1O2 | 8.913 | 28 | −41.71322 |  | 0.2477 |
| VASP | r2scan+rvv10 (spin) | 600 | Li1V1O2 | 8.802 | 28 | −41.74274 | 0.020 | 0.0007 |
| VASP | r2scan+rvv10 (spin) | 600 | Li1V1O2 | 8.802 | 72 | −41.74275 | −0.005 | 0.0007 |
| VASP | r2scan+rvv10 | 500 | Li1V1O2 | 8.802 | 35 | −41.13029 |  | 0.3333 |
| VASP | r2scan+rvv10 (spin) | 500 | Li1V1O2 | 8.802 | 35 | −41.72942 |  | 0.0197 |
| VASP | r2scan+rvv10 (spin) | 500 | Li2V2O4 | 8.802 | 46 | −83.57206 |  | 0.3817 |
| VASP | r2scan+rvv10 (spin) | 500 | Li2V2O4 | 8.802 | 20 | −83.46195 |  | 0.0181 |
| VASP | r2scan+rvv10 (spin) | 500 | Li2V2O4 | 8.802 | 42 | −83.57119 |  | 0.3800 |
| VASP | r2scan+rvv10 (spin) | 500 | Li4V4O8 | 8.802 | 21 | −167.14339 |  | 0.3811 |
| VASP | r2scan+rvv10 (spin) | 600 | Li2V2O4 | 8.705 | 25 | −83.64661 | −0.324 | 0.0221 |
| VASP | r2scan+rvv10 (spin) | 500 | Li6V2O8 | 10.429 | 12 | −143.33519 |  | 0.3984 |
| VASP | r2scan+rvv10 | 600 | Li6V2O8 | 10.380 | 10 | −143.42132 | −0.054 | 0.0225 |
| VASP | r2scan+rvv10 | 600 | Li6V2O8 | 10.380 | 30 | −143.42127 | −0.155 | 0.0227 |
| VASP | r2scan+rvv10 (spin) | 500 | K4Li2V2O8 | 15.086 | 9 | −158.19441 |  | 0.3621 |
| VASP | r2scan+rvv10 | 600 | K4Li2V2O8 | 14.677 | 8 | −158.28474 | −0.014 | 0.0048 |
| VASP | r2scan+rvv10 | 600 | K4Li2V2O8 | 14.677 | 33 | −158.28439 | −0.017 | 0.0059 |
| VASP | r2scan+rvv10 (spin) | 500 | Rb4Li2V2O8 | 16.905 | 10 | −188.87971 |  | 0.3492 |
| VASP | r2scan+rvv10 | 600 | Rb4Li2V2O8 | 16.517 | 8 | −188.95197 | −0.015 | 0.0289 |
| VASP | r2scan+rvv10 | 600 | Rb4Li2V2O8 | 16.517 | 18 | −188.95235 | −0.020 | 0.0202 |
